# Thermal conductivity of the lattice: CeV3SbF20, polymorph S155

The nominal charges in CeV3SbF20 are Ce +3, V +4, Sb +5 and F -1.

Thermal conductivity of the lattice of polymorph S155, from three-phonon and isotope scattering in the learned potential (phono3py, relaxation times, with the terms between branches)
| T (K) | Mean over directions (W/(m K)) | Share from coherence between branches |
| --- | --- | --- |
| 100 | 0.774 | 31% |
| 200 | 0.693 | 60% |
| 300 | 0.709 | 73% |
| 600 | 0.748 | 86% |
| 900 | 0.775 | 91% |

At 300 K, in W/(m K)
| Mean | Error bar | Along a | Along b | Along c | Mean with 30 nm grains |
| --- | --- | --- | --- | --- | --- |
| 0.71 | ±0.08 | 0.677 | 0.688 | 0.697 | 0.682 |

Sources of the error bar of S155, added in quadrature
| Source | Arithmetic | Change (W/(m K)) |
| --- | --- | --- |
| Mesh, carried on to an endless one | (0.709 − 0.683)/(∛(84/36) − 1) | 0.080 |
| Range of the constants | 0.691 − 0.683 | 0.008 |

Diffusivity κ/C and effusivity √(κC) of S155, from the mean conductivity and the harmonic heat capacity
| T (K) | κ (W/(m K)) | C (MJ/(m³ K)) | Diffusivity (mm²/s) | Effusivity (W √s/(m² K)) |
| --- | --- | --- | --- | --- |
| 100 | 0.774 | 1.16 | 0.665 | 950 |
| 300 | 0.709 | 2.35 | 0.302 | 1290 |
| 600 | 0.748 | 2.74 | 0.273 | 1430 |

The modes of S155 at 300 K, with medians weighted by the heat carried as particles
| Median frequency (THz) | Speed (km/s) | Lifetime (ps) | Mean free path (nm) |
| --- | --- | --- | --- |
| 1.2 | 1.15 | 1.8 | 1.6 |

Anharmonicity of S155
| T (K) | Width ÷ frequency, capped at 100%, mean by heat capacity | Heat capacity in overdamped modes | Anharmonic share of the rms force |
| --- | --- | --- | --- |
| 100 | 2.0% | 0.0% | 23% |
| 300 | 5.3% | 0.0% | 37% |
| 600 | 10.1% | 0.0% | 50% |

Limits and warnings
The bar is the mean's alone, and covers the mesh and the range of the third-order constants, but those constants weren't tested against DFT for S155. It doesn't cover the harmonic supercell's size, four-phonon scattering, the shift of frequencies with temperature or defects, which may matter more.
For these phonons DFT's structure of S155 was relaxed afresh in the learned potential, which changed it by 2.0% in volume and up to 0.36 Å in an atom's place. The phonons are those of the result, which can differ from the search's structure too.
With the force constants interpolated between the supercell's own wave vectors, S155 has imaginary modes down to 0.03i THz, which are left out of any sum that meets them. They may be artefacts of that interpolation.
The potential has no spins, so magnetic order, its heat capacity and its coupling to the lattice are left out.
In S155 50% of the rms force at 600 K isn't harmonic, so its values at that temperature and above are rough.
For F in S155 40% of the rms force isn't harmonic at 300 K, so that element's motion is rough from there.
No separate long-range electric term is added to the phonons, so the splitting of longitudinal from transverse optical modes is missing at Γ and rough near it.
The values are for a perfect crystal, and assume that the phase survives at each temperature.

Wall time and hardware
The test of anharmonicity, the third-order constants and phono3py's three runs, in the learned potential, for S155 (50 atoms in the cell): 1,006 s on one H100 and 20 CPU cores, both shared with up to five other calculations.




Further known sources of error: the mesh of k-points or wave vectors.